# Powder patterns and thermal motion: V2Fe5Te2S8, polymorph S611

DFT here is VASP in r²SCAN+rVV10.

The nominal charges in V2Fe5Te2S8 are V +5, Fe +2, Te -2 and S -2.

Conventional cell of polymorph S611 at 300 K, from DFT's static cell and the learned potential's expansion by zero-point and thermal motion together
| Space group | a (Å) | b | c | α (°) | β | γ |
| --- | --- | --- | --- | --- | --- | --- |
| P1 | 3.517 | 6.080 | 29.082 | 94.1 | 92.4 | 90.0 |

Its highest X-ray peaks from 2θ = 3.1° to 70°, simulated for a wavelength of 1.5406 Å and lines 0.12° wide, each given by the reflection that adds the most at its top
| h k l | d (Å) | 2θ (°) | Peak's height (highest = 100) |
| --- | --- | --- | --- |
| 0 0 3 | 9.660 | 9.15 | 52 |
| 1 0 0 | 3.514 | 25.33 | 55 |
| 0 0 9 | 3.220 | 27.68 | 80 |
| 0 2 −1 | 3.038 | 29.37 | 94 |
| 0 2 −9 | 2.292 | 39.28 | 65 |
| 1 −3 1 | 1.756 | 52.05 | 100 |

Mean square displacements in S611 at 300 K, in the learned potential (Å²)
| S | V | Fe | Te |
| --- | --- | --- | --- |
| 0.0084 | 0.0123 | 0.0116 | 0.0361 |

Limits and warnings
Texture, absorption, anomalous scattering and diffuse scattering are left out.
The peaks' angles have no error bar, since the learned potential's relaxed structure is too far from DFT's for their lines to be compared.
The neutron pattern is the nuclei's alone, with no magnetic lines.
For these phonons DFT's structure of S611 was relaxed afresh in the learned potential, which changed it by −0.8% in volume and up to 0.30 Å in an atom's place. Only the thermal motion and expansion come from the result, which can differ from the search's structure too.
With the force constants interpolated between the supercell's own wave vectors, S611 has imaginary modes down to 2.30i THz, which are left out of any sum that meets them. At q = (−1/5, −4/15, −4/15) in the conventional cell's reciprocal axes, interpolation gives 2.30i THz, and a supercell that holds that wave vector gives 2.27i THz. So the structure may distort when cold, and values that hang on the lowest modes are unsure.
In S611 44% of the rms force at 600 K isn't harmonic, so its values at that temperature and above are rough.
For Te in S611 42% of the rms force isn't harmonic at 300 K, so that element's motion is rough from there.
No separate long-range electric term is added to the phonons, so the splitting of longitudinal from transverse optical modes is missing at Γ and rough near it.
Fluorescence from Fe would raise the background at this wavelength (copper Kα₁).
